# Ordering by a cluster expansion and Monte Carlo: Tl4Bi3Sb13

DFT here is VASP in r²SCAN+rVV10.

## The cells

The lattice of Tl4Bi3Sb13 (S6, framework F1), in its primitive cell (Å, degrees and fractional coordinates), with the shared sites' fillings Sb 0.65, Tl 0.2, Bi 0.15
Pm-3m; a 3.108, b 3.108, c 3.108, α 90.0, β 90.0, γ 90.0
Sb/Tl/Bi 0.000 0.000 0.000

The last line of VASP's OSZICAR on the fine mesh, in eV for the primitive cell
F1-276, 40 atoms: 1 F= -.14252393E+04 E0= -.14252140E+04  d E =-.505304E-01
F1-389, 40 atoms: 1 F= -.14251040E+04 E0= -.14250742E+04  d E =-.596533E-01
O4, 20 atoms: 1 F= -.71248799E+03 E0= -.71247299E+03  d E =-.299961E-01
S2624, 20 atoms: 1 F= -.71248546E+03 E0= -.71246030E+03  d E =-.503276E-01
O6, 20 atoms: 1 F= -.71245115E+03 E0= -.71243811E+03  d E =-.260933E-01
F1-617, 40 atoms: 1 F= -.14247388E+04 E0= -.14247118E+04  d E =-.539592E-01
F1-1761, 40 atoms: 1 F= -.14245620E+04 E0= -.14245272E+04  d E =-.697212E-01
F1-1051, 40 atoms: 1 F= -.14245550E+04 E0= -.14245244E+04  d E =-.612177E-01
F1-2334, 40 atoms: 1 F= -.14245038E+04 E0= -.14244742E+04  d E =-.591939E-01
O12, 20 atoms: 1 F= -.71211491E+03 E0= -.71209104E+03  d E =-.477377E-01
O13, 20 atoms: 1 F= -.71209056E+03 E0= -.71207044E+03  d E =-.402448E-01
O14, 20 atoms: 1 F= -.71205366E+03 E0= -.71202901E+03  d E =-.493054E-01

Orderings in DFT, in meV per atom from the lowest. Those without an earlier name are named O with their rank
| Ordering | Atoms | Space group | Volume (Å³/atom) | Gap in r²SCAN+rVV10 (eV) | DFT | Predicted with it left out |
| --- | --- | --- | --- | --- | --- | --- |
| S6 | 40 | P1 | 31.24 | 0.000 | 0.00 | 31.79 |
| F1-276 | 40 | P1 | 31.38 | 0.000 | 17.08 | 30.44 |
| F1-389 | 40 | P1 | 31.68 | 0.000 | 20.57 | 30.14 |
| O4 | 20 | P1 | 31.59 | 0.000 | 23.78 | 30.11 |
| S2624 | 20 | R3m | 31.51 | 0.000 | 24.41 | 30.08 |
| O6 | 20 | P1 | 31.95 | 0.000 | 25.52 | 29.87 |
| F1-617 | 40 | P1 | 31.72 | 0.000 | 29.63 | 29.58 |
| F1-1761 | 40 | P1 | 31.48 | 0.000 | 34.25 | 29.14 |
| F1-1051 | 40 | P1 | 31.52 | 0.000 | 34.32 | 29.11 |
| F1-SQS | 40 | P1 | 31.66 | 0.000 | 35.53 | 29.08 |
| F1-2334 | 40 | P1 | 31.60 | 0.000 | 35.57 | 29.08 |
| O12 | 20 | P1 | 30.89 | 0.000 | 42.88 | 28.50 |
| O13 | 20 | P1 | 30.57 | 0.000 | 43.91 | 28.47 |
| O14 | 20 | P1 | 30.86 | 0.000 | 45.98 | 28.25 |

## The lowest new orderings as DFT relaxed them

O4: a 6.353, b 7.598, c 14.595, α 93.6, β 103.4, γ 67.3
Bi 0.475 0.018 0.011
Sb 0.973 0.004 0.991
Sb 0.737 0.993 0.504
Sb 0.275 0.997 0.490
Tl 0.595 0.192 0.301
Sb 0.084 0.212 0.313
Tl 0.824 0.418 0.105
Sb 0.332 0.395 0.094
Sb 0.769 0.211 0.810
Sb 0.313 0.179 0.789
Bi 0.622 0.376 0.586
Sb 0.089 0.397 0.603
Sb 0.946 0.580 0.398
Sb 0.389 0.615 0.407
Sb 0.712 0.801 0.204
Tl 0.213 0.803 0.199
Sb 0.636 0.590 0.886
Bi 0.112 0.618 0.910
Tl 0.954 0.788 0.693
Sb 0.446 0.807 0.712
Energy 23.78 meV per atom.

O6: a 7.797, b 9.180, c 9.821, α 97.6, β 98.7, γ 110.2
Bi 0.908 0.543 0.296
Tl 0.588 0.713 0.203
Sb 0.292 0.839 0.076
Sb 0.785 0.619 0.611
Sb 0.498 0.723 0.496
Sb 0.202 0.927 0.407
Sb 0.695 0.626 0.889
Sb 0.385 0.810 0.794
Sb 0.105 0.927 0.680
Bi 0.020 0.016 0.006
Sb 0.916 0.033 0.284
Sb 0.593 0.229 0.221
Sb 0.313 0.342 0.093
Tl 0.789 0.082 0.581
Sb 0.503 0.238 0.494
Bi 0.191 0.396 0.404
Tl 0.692 0.148 0.912
Sb 0.412 0.311 0.819
Tl 0.114 0.449 0.713
Sb 0.995 0.532 0.010
Energy 25.52 meV per atom.

O12: a 7.004, b 7.742, c 11.740, α 89.6, β 82.6, γ 78.2
Sb 0.600 0.899 0.093
Bi 0.201 0.812 0.193
Sb 0.312 0.423 0.044
Tl 0.803 0.688 0.301
Sb 0.901 0.361 0.142
Bi 0.288 0.960 0.558
Tl 0.393 0.578 0.399
Sb 0.504 0.252 0.235
Bi 0.110 0.154 0.339
Sb 0.903 0.832 0.660
Sb 0.990 0.510 0.523
Sb 0.499 0.734 0.748
Sb 0.593 0.412 0.604
Tl 0.703 0.051 0.450
Sb 0.094 0.665 0.854
Sb 0.210 0.298 0.696
Sb 0.699 0.562 0.953
Tl 0.797 0.216 0.799
Sb 0.399 0.093 0.906
Sb 0.015 0.997 0.996
Energy 42.88 meV per atom.

O13: a 7.053, b 7.639, c 11.647, α 89.2, β 82.5, γ 79.4
Tl 0.598 0.898 0.093
Sb 0.220 0.786 0.201
Sb 0.296 0.460 0.047
Tl 0.814 0.701 0.301
Sb 0.900 0.354 0.143
Sb 0.301 0.952 0.552
Sb 0.379 0.605 0.400
Bi 0.506 0.255 0.250
Bi 0.090 0.152 0.348
Bi 0.896 0.847 0.649
Sb 0.019 0.498 0.503
Sb 0.488 0.766 0.752
Tl 0.597 0.392 0.606
Sb 0.690 0.052 0.451
Sb 0.099 0.638 0.852
Sb 0.190 0.301 0.705
Sb 0.703 0.537 0.945
Sb 0.800 0.205 0.805
Sb 0.411 0.097 0.891
Tl 0.014 0.002 0.999
Energy 43.91 meV per atom.

O14: a 4.376, b 9.530, c 15.391, α 97.5, β 88.8, γ 104.1
Tl 0.014 0.016 0.014
Sb 0.620 0.218 0.103
Tl 0.498 0.994 0.246
Sb 0.005 0.998 0.501
Bi 0.303 0.596 0.049
Sb 0.205 0.407 0.206
Sb 0.106 0.209 0.358
Sb 0.893 0.784 0.150
Bi 0.812 0.609 0.302
Sb 0.690 0.382 0.449
Sb 0.600 0.205 0.604
Sb 0.487 0.992 0.743
Sb 0.409 0.814 0.412
Sb 0.302 0.616 0.545
Sb 0.197 0.386 0.701
Sb 0.082 0.180 0.832
Sb 0.885 0.787 0.640
Tl 0.804 0.605 0.797
Bi 0.685 0.375 0.947
Tl 0.409 0.820 0.904
Energy 45.98 meV per atom.

## Every temperature

The fit to DFT predicts no better than the energies' mean, so its Monte Carlo doesn't show whether or where the crystal orders, and the ± over refits understates the random limit's error.

Canonical Monte Carlo (mchammer), cooling 16 boxes of 12×12×20 cells with 2880 shared sites, for about 100 kept sweeps at each temperature. Energies are from the lowest ordering in DFT, and ± is the standard error over the boxes. Vibrations are left out. The random limit has 29.54 meV per atom (its height over the lowest ordering's fitted energy varies by ± 0.12 over refits) and an entropy of 0.8865 k per atom, from which the rest is integrated. Its error grows on cooling, and can take it below zero
| T (K) | Energy (meV/atom) | Heat capacity (k per shared site) | Entropy (k/atom) | Free energy (meV/atom) |
| --- | --- | --- | --- | --- |
| 40000 | 29.54 ± 0.00 | 0.000 ± 0.000 | 0.8865 | −3026.04 |
| 16000 | 29.54 ± 0.00 | 0.000 ± 0.000 | 0.8865 | −1192.69 |
| 9000 | 29.54 ± 0.00 | 0.000 ± 0.000 | 0.8865 | −657.97 |
| 6000 | 29.54 ± 0.00 | 0.000 ± 0.000 | 0.8865 | −428.80 |
| 4000 | 29.54 ± 0.00 | 0.000 ± 0.000 | 0.8865 | −276.02 |
| 3000 | 29.54 ± 0.00 | 0.000 ± 0.000 | 0.8865 | −199.63 |
| 2400 | 29.54 ± 0.00 | 0.000 ± 0.000 | 0.8865 | −153.79 |
| 2000 | 29.54 ± 0.00 | 0.000 ± 0.000 | 0.8865 | −123.24 |
| 1700 | 29.54 ± 0.00 | 0.000 ± 0.000 | 0.8865 | −100.32 |
| 1450 | 29.54 ± 0.00 | 0.000 ± 0.000 | 0.8865 | −81.22 |
| 1200 | 29.54 ± 0.00 | 0.000 ± 0.000 | 0.8865 | −62.13 |
| 1050 | 29.54 ± 0.00 | 0.000 ± 0.000 | 0.8865 | −50.67 |
| 900 | 29.54 ± 0.00 | 0.000 ± 0.000 | 0.8865 | −39.21 |
| 780 | 29.54 ± 0.00 | 0.000 ± 0.000 | 0.8865 | −30.04 |
| 680 | 29.54 ± 0.00 | 0.000 ± 0.000 | 0.8865 | −22.40 |
| 600 | 29.54 ± 0.00 | 0.000 ± 0.000 | 0.8865 | −16.29 |
| 520 | 29.54 ± 0.00 | 0.000 ± 0.000 | 0.8865 | −10.18 |
| 450 | 29.54 ± 0.00 | 0.000 ± 0.000 | 0.8865 | −4.84 |
| 390 | 29.54 ± 0.00 | 0.000 ± 0.000 | 0.8865 | −0.25 |
| 340 | 29.54 ± 0.00 | 0.000 ± 0.000 | 0.8865 | 3.57 |
| 300 | 29.54 ± 0.00 | 0.000 ± 0.000 | 0.8864 | 6.62 |
| 260 | 29.54 ± 0.00 | 0.000 ± 0.000 | 0.8864 | 9.68 |
| 225 | 29.54 ± 0.00 | 0.000 ± 0.000 | 0.8864 | 12.35 |
| 195 | 29.54 ± 0.00 | 0.000 ± 0.000 | 0.8864 | 14.64 |
| 170 | 29.54 ± 0.00 | 0.000 ± 0.000 | 0.8864 | 16.55 |
| 145 | 29.54 ± 0.00 | 0.000 ± 0.000 | 0.8864 | 18.46 |
| 125 | 29.54 ± 0.00 | 0.000 ± 0.000 | 0.8864 | 19.99 |
| 105 | 29.54 ± 0.00 | 0.000 ± 0.000 | 0.8863 | 21.52 |
| 90 | 29.54 ± 0.00 | 0.000 ± 0.000 | 0.8863 | 22.66 |
| 75 | 29.54 ± 0.00 | 0.001 ± 0.000 | 0.8862 | 23.81 |
| 62 | 29.54 ± 0.00 | 0.001 ± 0.000 | 0.8861 | 24.80 |
| 50 | 29.54 ± 0.00 | 0.001 ± 0.000 | 0.8859 | 25.72 |
| 40 | 29.53 ± 0.00 | 0.002 ± 0.000 | 0.8855 | 26.48 |

Order of Sb/Tl/Bi in those boxes. α is the Warren–Cowley parameter of a shell, with its number of neighbours: negative where unlike neighbours are commoner than by chance. The strongest wave's share of the occupations' variance, and the correlation beyond a quarter of the box along each axis (a root mean square), are near 0 without long-range order
| T (K) | α at 3.11 Å (6) | α at 4.40 Å (12) | α at 5.38 Å (8) | α at 6.22 Å (6) | α at 6.95 Å (24) | Strongest wave | Far along a | Far along b | Far along c |
| --- | --- | --- | --- | --- | --- | --- | --- | --- | --- |
| 40000 | −0.001 | 0.000 | 0.000 | 0.000 | −0.001 | 0.004 | 0.02 | 0.01 | 0.01 |
| 16000 | 0.000 | 0.000 | 0.000 | 0.000 | 0.000 | 0.004 | 0.01 | 0.01 | 0.01 |
| 9000 | 0.000 | 0.000 | 0.000 | 0.001 | 0.000 | 0.004 | 0.01 | 0.01 | 0.01 |
| 6000 | 0.000 | 0.000 | 0.000 | −0.001 | −0.001 | 0.004 | 0.01 | 0.01 | 0.01 |
| 4000 | 0.000 | 0.000 | −0.001 | −0.001 | −0.001 | 0.004 | 0.01 | 0.01 | 0.01 |
| 3000 | 0.000 | 0.000 | 0.000 | −0.001 | −0.001 | 0.004 | 0.01 | 0.01 | 0.01 |
| 2400 | 0.000 | 0.000 | 0.000 | 0.000 | 0.000 | 0.004 | 0.01 | 0.01 | 0.01 |
| 2000 | 0.000 | 0.000 | −0.001 | 0.000 | 0.000 | 0.004 | 0.01 | 0.01 | 0.01 |
| 1700 | 0.001 | −0.001 | −0.001 | 0.000 | 0.000 | 0.004 | 0.01 | 0.01 | 0.01 |
| 1450 | 0.000 | 0.000 | 0.000 | 0.000 | 0.000 | 0.004 | 0.01 | 0.01 | 0.01 |
| 1200 | 0.000 | −0.001 | 0.000 | −0.001 | 0.000 | 0.004 | 0.01 | 0.01 | 0.01 |
| 1050 | −0.001 | 0.000 | −0.001 | 0.000 | −0.001 | 0.004 | 0.01 | 0.01 | 0.01 |
| 900 | 0.000 | 0.000 | −0.001 | 0.000 | 0.000 | 0.004 | 0.02 | 0.01 | 0.01 |
| 780 | 0.000 | 0.000 | −0.001 | 0.000 | 0.000 | 0.004 | 0.01 | 0.01 | 0.01 |
| 680 | 0.000 | 0.000 | −0.001 | 0.000 | 0.000 | 0.004 | 0.01 | 0.01 | 0.01 |
| 600 | 0.001 | 0.000 | −0.001 | −0.001 | −0.001 | 0.004 | 0.01 | 0.01 | 0.01 |
| 520 | 0.001 | −0.001 | 0.000 | −0.001 | 0.000 | 0.004 | 0.01 | 0.01 | 0.01 |
| 450 | 0.000 | 0.000 | −0.001 | 0.000 | 0.000 | 0.004 | 0.01 | 0.01 | 0.01 |
| 390 | 0.001 | 0.000 | 0.000 | 0.000 | −0.001 | 0.004 | 0.01 | 0.01 | 0.01 |
| 340 | 0.001 | 0.000 | 0.000 | −0.001 | 0.000 | 0.004 | 0.01 | 0.01 | 0.01 |
| 300 | 0.002 | 0.000 | 0.001 | 0.000 | 0.000 | 0.004 | 0.02 | 0.01 | 0.01 |
| 260 | 0.001 | 0.000 | −0.001 | 0.000 | 0.000 | 0.004 | 0.01 | 0.01 | 0.01 |
| 225 | 0.002 | 0.000 | 0.000 | 0.000 | −0.001 | 0.004 | 0.01 | 0.01 | 0.01 |
| 195 | 0.002 | 0.000 | −0.001 | 0.000 | 0.000 | 0.004 | 0.01 | 0.01 | 0.01 |
| 170 | 0.004 | −0.001 | 0.000 | −0.001 | 0.000 | 0.004 | 0.01 | 0.02 | 0.01 |
| 145 | 0.004 | −0.001 | 0.000 | 0.000 | −0.001 | 0.004 | 0.01 | 0.01 | 0.01 |
| 125 | 0.004 | 0.000 | −0.001 | −0.001 | −0.001 | 0.004 | 0.01 | 0.01 | 0.01 |
| 105 | 0.005 | 0.000 | −0.001 | 0.000 | 0.000 | 0.004 | 0.01 | 0.01 | 0.01 |
| 90 | 0.006 | 0.000 | 0.000 | −0.001 | 0.000 | 0.004 | 0.01 | 0.01 | 0.01 |
| 75 | 0.008 | 0.000 | 0.000 | 0.000 | 0.000 | 0.004 | 0.01 | 0.01 | 0.01 |
| 62 | 0.009 | 0.001 | 0.000 | 0.000 | 0.000 | 0.004 | 0.01 | 0.01 | 0.01 |
| 50 | 0.011 | 0.000 | 0.000 | 0.000 | 0.000 | 0.004 | 0.01 | 0.01 | 0.01 |
| 40 | 0.014 | 0.000 | −0.001 | 0.000 | 0.000 | 0.004 | 0.01 | 0.01 | 0.01 |

The three sizes side by side, as 4×4×20 / 6×6×20 / 12×12×20 cells, with about 2667 / 1233 / 100 kept sweeps at each temperature. A larger box whose energy stays above a smaller one's may have fallen out of equilibrium, and its entropy is then too high
| T (K) | Energy (meV/atom) | Heat capacity (k per shared site) | Strongest wave of Sb/Tl/Bi |
| --- | --- | --- | --- |
| 40000 | 29.54 / 29.54 / 29.54 | 0.00 / 0.00 / 0.00 | 0.03 / 0.01 / 0.00 |
| 16000 | 29.54 / 29.54 / 29.54 | 0.00 / 0.00 / 0.00 | 0.03 / 0.01 / 0.00 |
| 9000 | 29.54 / 29.54 / 29.54 | 0.00 / 0.00 / 0.00 | 0.03 / 0.01 / 0.00 |
| 6000 | 29.54 / 29.54 / 29.54 | 0.00 / 0.00 / 0.00 | 0.03 / 0.01 / 0.00 |
| 4000 | 29.54 / 29.54 / 29.54 | 0.00 / 0.00 / 0.00 | 0.03 / 0.01 / 0.00 |
| 3000 | 29.54 / 29.54 / 29.54 | 0.00 / 0.00 / 0.00 | 0.03 / 0.01 / 0.00 |
| 2400 | 29.54 / 29.54 / 29.54 | 0.00 / 0.00 / 0.00 | 0.03 / 0.01 / 0.00 |
| 2000 | 29.54 / 29.54 / 29.54 | 0.00 / 0.00 / 0.00 | 0.03 / 0.01 / 0.00 |
| 1700 | 29.54 / 29.54 / 29.54 | 0.00 / 0.00 / 0.00 | 0.03 / 0.01 / 0.00 |
| 1450 | 29.54 / 29.54 / 29.54 | 0.00 / 0.00 / 0.00 | 0.03 / 0.01 / 0.00 |
| 1200 | 29.54 / 29.54 / 29.54 | 0.00 / 0.00 / 0.00 | 0.03 / 0.01 / 0.00 |
| 1050 | 29.54 / 29.54 / 29.54 | 0.00 / 0.00 / 0.00 | 0.03 / 0.01 / 0.00 |
| 900 | 29.54 / 29.54 / 29.54 | 0.00 / 0.00 / 0.00 | 0.03 / 0.01 / 0.00 |
| 780 | 29.54 / 29.54 / 29.54 | 0.00 / 0.00 / 0.00 | 0.03 / 0.01 / 0.00 |
| 680 | 29.54 / 29.54 / 29.54 | 0.00 / 0.00 / 0.00 | 0.03 / 0.01 / 0.00 |
| 600 | 29.54 / 29.54 / 29.54 | 0.00 / 0.00 / 0.00 | 0.03 / 0.01 / 0.00 |
| 520 | 29.54 / 29.54 / 29.54 | 0.00 / 0.00 / 0.00 | 0.03 / 0.01 / 0.00 |
| 450 | 29.54 / 29.54 / 29.54 | 0.00 / 0.00 / 0.00 | 0.03 / 0.01 / 0.00 |
| 390 | 29.54 / 29.54 / 29.54 | 0.00 / 0.00 / 0.00 | 0.03 / 0.01 / 0.00 |
| 340 | 29.54 / 29.54 / 29.54 | 0.00 / 0.00 / 0.00 | 0.03 / 0.01 / 0.00 |
| 300 | 29.54 / 29.54 / 29.54 | 0.00 / 0.00 / 0.00 | 0.03 / 0.01 / 0.00 |
| 260 | 29.54 / 29.54 / 29.54 | 0.00 / 0.00 / 0.00 | 0.03 / 0.01 / 0.00 |
| 225 | 29.54 / 29.54 / 29.54 | 0.00 / 0.00 / 0.00 | 0.03 / 0.01 / 0.00 |
| 195 | 29.54 / 29.54 / 29.54 | 0.00 / 0.00 / 0.00 | 0.03 / 0.01 / 0.00 |
| 170 | 29.54 / 29.54 / 29.54 | 0.00 / 0.00 / 0.00 | 0.03 / 0.01 / 0.00 |
| 145 | 29.54 / 29.54 / 29.54 | 0.00 / 0.00 / 0.00 | 0.03 / 0.01 / 0.00 |
| 125 | 29.54 / 29.54 / 29.54 | 0.00 / 0.00 / 0.00 | 0.03 / 0.01 / 0.00 |
| 105 | 29.54 / 29.54 / 29.54 | 0.00 / 0.00 / 0.00 | 0.03 / 0.01 / 0.00 |
| 90 | 29.54 / 29.54 / 29.54 | 0.00 / 0.00 / 0.00 | 0.03 / 0.01 / 0.00 |
| 75 | 29.54 / 29.54 / 29.54 | 0.00 / 0.00 / 0.00 | 0.03 / 0.01 / 0.00 |
| 62 | 29.54 / 29.54 / 29.54 | 0.00 / 0.00 / 0.00 | 0.03 / 0.01 / 0.00 |
| 50 | 29.54 / 29.54 / 29.54 | 0.00 / 0.00 / 0.00 | 0.03 / 0.01 / 0.00 |
| 40 | 29.53 / 29.53 / 29.53 | 0.00 / 0.00 / 0.00 | 0.03 / 0.01 / 0.00 |
